# Ordering by a cluster expansion and Monte Carlo: DyZnBi2Cl11

DFT here is VASP in r²SCAN+rVV10.

## The cells

The lattice of DyZnBi2Cl11 (F2), in its primitive cell (Å, degrees and fractional coordinates), with the shared sites' fillings Dy 0.333, Bi 0.667
P1; a 3.861, b 20.589, c 21.090, α 109.4, β 90.1, γ 90.2
Cl 0.845 0.724 0.214
Cl 0.842 0.584 0.650
Cl 0.343 0.565 0.883
Cl 0.353 0.431 0.582
Cl 0.844 0.813 0.119
Cl 0.341 0.832 0.893
Cl 0.832 0.630 0.037
Cl 0.335 0.378 0.809
Cl 0.855 0.672 0.826
Cl 0.340 0.739 0.986
Cl 0.841 0.489 0.747
Dy/Bi 0.765 0.466 0.884
Dy/Bi 0.409 0.590 0.749
Dy/Bi 0.892 0.842 0.993
Dy/Bi 0.291 0.711 0.113
Cl 0.842 0.478 0.473
Cl 0.843 0.309 0.931
Cl 0.842 0.225 0.159
Cl 0.353 0.681 0.327
Cl 0.843 0.571 0.378
Cl 0.339 0.585 0.148
Cl 0.830 0.387 0.293
Cl 0.836 0.126 0.366
Cl 0.346 0.464 0.978
Cl 0.339 0.496 0.244
Cl 0.344 0.353 0.097
Zn 0.341 0.246 0.110
Zn 0.344 0.292 0.983
Dy/Bi 0.904 0.599 0.251
Dy/Bi 0.277 0.467 0.371
Cl 0.847 0.223 0.720
Cl 0.342 0.186 0.997
Cl 0.335 0.002 0.431
Cl 0.351 0.922 0.070
Cl 0.850 0.321 0.631
Cl 0.337 0.339 0.402
Cl 0.843 0.138 0.542
Cl 0.835 0.846 0.382
Cl 0.335 0.086 0.203
Cl 0.347 0.248 0.496
Cl 0.833 0.958 0.266
Zn 0.835 0.019 0.379
Zn 0.835 0.065 0.253
Dy/Bi 0.893 0.351 0.505
Dy/Bi 0.357 0.217 0.620
Cl 0.845 0.970 0.962
Cl 0.828 0.744 0.480
Cl 0.341 0.724 0.717
Cl 0.346 0.170 0.822
Cl 0.838 0.061 0.868
Cl 0.344 0.085 0.645
Cl 0.831 0.878 0.782
Cl 0.330 0.637 0.539
Cl 0.832 0.932 0.554
Cl 0.335 0.989 0.734
Cl 0.335 0.820 0.619
Dy/Bi 0.757 0.720 0.618
Dy/Bi 0.235 0.843 0.478
Dy/Bi 0.859 0.092 0.744
Dy/Bi 0.293 0.959 0.860

The last line of VASP's OSZICAR on the fine mesh, in eV for the primitive cell
O1, 60 atoms: 1 F= -.97363783E+03 E0= -.97363783E+03  d E =-.217099-136
F2-1, 60 atoms: 1 F= -.97362648E+03 E0= -.97362648E+03  d E =-.417983-120
O3, 60 atoms: 1 F= -.97362237E+03 E0= -.97362237E+03  d E =-.132358-124
F2-32, 60 atoms: 1 F= -.97362109E+03 E0= -.97362109E+03  d E =-.171951-127
O5, 60 atoms: 1 F= -.97360478E+03 E0= -.97360478E+03  d E =-.196373-161
O6, 60 atoms: 1 F= -.97360477E+03 E0= -.97360477E+03  d E =-.700023-138
O7, 60 atoms: 1 F= -.97360413E+03 E0= -.97360413E+03  d E =-.633514-165
O8, 60 atoms: 1 F= -.97360408E+03 E0= -.97360408E+03  d E =-.182727-102
O9, 60 atoms: 1 F= -.97360226E+03 E0= -.97360226E+03  d E =-.105915-138
O10, 60 atoms: 1 F= -.97360128E+03 E0= -.97360128E+03  d E =-.279259-165
O11, 60 atoms: 1 F= -.97359963E+03 E0= -.97359963E+03  d E =-.836073-129
F2-176, 60 atoms: 1 F= -.97358672E+03 E0= -.97358672E+03  d E =-.205772E-28
O13, 60 atoms: 1 F= -.97358193E+03 E0= -.97358193E+03  d E =-.106735E-11
F2-200, 60 atoms: 1 F= -.97353219E+03 E0= -.97353219E+03  d E =-.463498-121
O15, 60 atoms: 1 F= -.97352541E+03 E0= -.97352541E+03  d E =-.117050-108

Orderings in DFT, in meV per atom from the lowest. Those without an earlier name are named O with their rank
| Ordering | Atoms | Space group | Volume (Å³/atom) | Gap in r²SCAN+rVV10 (eV) | DFT | Predicted with it left out |
| --- | --- | --- | --- | --- | --- | --- |
| O1 | 60 | P1 | 26.08 | 3.416 | 0.00 | 0.14 |
| F2-1 | 60 | P1 | 26.10 | 3.337 | 0.19 | 0.22 |
| O3 | 60 | P1 | 26.13 | 3.493 | 0.26 | 0.27 |
| F2-32 | 60 | P1 | 26.14 | 3.505 | 0.28 | 0.11 |
| O5 | 60 | P1 | 26.16 | 3.531 | 0.55 | 0.55 |
| O6 | 60 | P1 | 26.12 | 3.478 | 0.55 | 0.54 |
| O7 | 60 | P1 | 26.09 | 3.413 | 0.56 | 0.48 |
| O8 | 60 | P1 | 26.13 | 3.429 | 0.56 | 1.01 |
| O9 | 60 | P1 | 26.12 | 3.424 | 0.59 | 0.60 |
| O10 | 60 | P1 | 26.15 | 3.519 | 0.61 | 0.70 |
| O11 | 60 | P1 | 26.12 | 3.537 | 0.64 | 0.60 |
| F2-176 | 60 | P1 | 26.19 | 3.532 | 0.85 | 0.58 |
| O13 | 60 | P1 | 26.20 | 3.494 | 0.93 | 0.95 |
| F2-200 | 60 | P1 | 26.16 | 3.390 | 1.76 | 1.48 |
| O15 | 60 | P1 | 26.15 | 3.359 | 1.87 | 2.02 |

## The lowest new orderings as DFT relaxed them

## Every temperature

Canonical Monte Carlo (mchammer), cooling 16 boxes of 18×4×2 cells with 1728 shared sites, for about 83 kept sweeps at each temperature. Energies are from the lowest ordering in DFT, and ± is the standard error over the boxes. Vibrations are left out. The random limit has 0.17 meV per atom (± 0.08 over refits, in its height over the lowest ordering's fitted energy), and an entropy of 0.1273 k per atom, from which the rest is integrated. Its error grows on cooling, and can take it below zero
| T (K) | Energy (meV/atom) | Heat capacity (k per shared site) | Entropy (k/atom) | Free energy (meV/atom) |
| --- | --- | --- | --- | --- |
| 40000 | 0.20 ± 0.00 | 0.000 ± 0.000 | 0.1273 | −438.62 |
| 16000 | 0.16 ± 0.00 | 0.000 ± 0.000 | 0.1273 | −175.34 |
| 9000 | 0.13 ± 0.00 | 0.001 ± 0.000 | 0.1273 | −98.56 |
| 6000 | 0.09 ± 0.00 | 0.001 ± 0.000 | 0.1272 | −65.67 |
| 4000 | 0.02 ± 0.00 | 0.002 ± 0.000 | 0.1270 | −43.76 |
| 3000 | −0.04 ± 0.00 | 0.004 ± 0.000 | 0.1268 | −32.82 |
| 2400 | −0.09 ± 0.00 | 0.006 ± 0.000 | 0.1266 | −26.27 |
| 2000 | −0.14 ± 0.00 | 0.008 ± 0.001 | 0.1263 | −21.91 |
| 1700 | −0.19 ± 0.00 | 0.012 ± 0.000 | 0.1260 | −18.65 |
| 1450 | −0.25 ± 0.00 | 0.014 ± 0.001 | 0.1256 | −15.94 |
| 1200 | −0.32 ± 0.00 | 0.020 ± 0.001 | 0.1249 | −13.24 |
| 1050 | −0.38 ± 0.00 | 0.026 ± 0.001 | 0.1244 | −11.63 |
| 900 | −0.45 ± 0.00 | 0.030 ± 0.002 | 0.1235 | −10.03 |
| 780 | −0.52 ± 0.00 | 0.036 ± 0.001 | 0.1225 | −8.75 |
| 680 | −0.59 ± 0.00 | 0.045 ± 0.002 | 0.1214 | −7.70 |
| 600 | −0.65 ± 0.00 | 0.051 ± 0.002 | 0.1202 | −6.87 |
| 520 | −0.73 ± 0.00 | 0.067 ± 0.003 | 0.1186 | −6.05 |
| 450 | −0.82 ± 0.00 | 0.072 ± 0.003 | 0.1165 | −5.34 |
| 390 | −0.90 ± 0.00 | 0.079 ± 0.003 | 0.1142 | −4.74 |
| 340 | −0.98 ± 0.00 | 0.098 ± 0.004 | 0.1117 | −4.25 |
| 300 | −1.06 ± 0.00 | 0.112 ± 0.004 | 0.1089 | −3.87 |
| 260 | −1.14 ± 0.00 | 0.128 ± 0.005 | 0.1054 | −3.50 |
| 225 | −1.22 ± 0.00 | 0.139 ± 0.005 | 0.1014 | −3.19 |
| 195 | −1.30 ± 0.00 | 0.158 ± 0.006 | 0.0969 | −2.93 |
| 170 | −1.38 ± 0.00 | 0.179 ± 0.004 | 0.0923 | −2.73 |
| 145 | −1.46 ± 0.00 | 0.201 ± 0.003 | 0.0862 | −2.54 |
| 138 | −1.48 ± 0.00 | 0.209 ± 0.005 | 0.0841 | −2.49 |
| 133 | −1.50 ± 0.00 | 0.210 ± 0.005 | 0.0825 | −2.45 |
| 128 | −1.52 ± 0.00 | 0.216 ± 0.003 | 0.0809 | −2.41 |
| 125 | −1.53 ± 0.00 | 0.220 ± 0.003 | 0.0800 | −2.39 |
| 122 | −1.54 ± 0.00 | 0.225 ± 0.005 | 0.0788 | −2.37 |
| 117 | −1.56 ± 0.00 | 0.224 ± 0.005 | 0.0769 | −2.34 |
| 112 | −1.58 ± 0.00 | 0.229 ± 0.005 | 0.0748 | −2.31 |
| 105 | −1.61 ± 0.00 | 0.242 ± 0.006 | 0.0717 | −2.26 |
| 101 | −1.63 ± 0.00 | 0.245 ± 0.007 | 0.0697 | −2.24 |
| 96 | −1.65 ± 0.00 | 0.265 ± 0.008 | 0.0670 | −2.21 |
| 90 | −1.68 ± 0.00 | 0.263 ± 0.008 | 0.0634 | −2.17 |
| 85 | −1.71 ± 0.00 | 0.277 ± 0.014 | 0.0601 | −2.15 |
| 75 | −1.76 ± 0.00 | 0.270 ± 0.015 | 0.0526 | −2.10 |
| 62 | −1.81 ± 0.00 | 0.187 ± 0.016 | 0.0431 | −2.04 |
| 50 | −1.85 ± 0.00 | 0.129 ± 0.012 | 0.0350 | −2.00 |
| 40 | −1.88 ± 0.00 | 0.104 ± 0.007 | 0.0286 | −1.98 |

Order of Dy/Bi in those boxes. α is the Warren–Cowley parameter of a shell, with its number of neighbours: negative where unlike neighbours are commoner than by chance. The strongest wave's share of the occupations' variance, and the correlation beyond a quarter of the box along each axis (a root mean square), are near 0 without long-range order. Both leave out the order that comes from each element's preference for kinds of site, which the next table has, so they are also 0 in a crystal that is fully ordered in that way
| T (K) | α at 3.86 Å (2) | α at 4.70 Å (3.33) | α at 5.08 Å (0.333) | α at 5.82 Å (0.167) | α at 6.09 Å (1) | Strongest wave | Far along a | Far along b | Far along c |
| --- | --- | --- | --- | --- | --- | --- | --- | --- | --- |
| 40000 | 0.000 | −0.003 | −0.007 | 0.002 | −0.001 | 0.025 | 0.03 | 0.03 | 0.03 |
| 16000 | −0.003 | −0.003 | 0.003 | 0.005 | 0.001 | 0.025 | 0.03 | 0.03 | 0.03 |
| 9000 | −0.010 | −0.006 | 0.008 | 0.003 | 0.000 | 0.025 | 0.03 | 0.03 | 0.03 |
| 6000 | −0.014 | −0.009 | 0.016 | 0.013 | 0.008 | 0.025 | 0.03 | 0.03 | 0.03 |
| 4000 | −0.021 | −0.011 | 0.016 | 0.017 | 0.008 | 0.025 | 0.03 | 0.03 | 0.02 |
| 3000 | −0.026 | −0.014 | 0.032 | 0.037 | 0.007 | 0.026 | 0.03 | 0.03 | 0.03 |
| 2400 | −0.029 | −0.015 | 0.031 | 0.031 | 0.006 | 0.025 | 0.03 | 0.02 | 0.03 |
| 2000 | −0.033 | −0.018 | 0.040 | 0.027 | 0.009 | 0.025 | 0.02 | 0.03 | 0.03 |
| 1700 | −0.038 | −0.019 | 0.046 | 0.042 | 0.009 | 0.026 | 0.03 | 0.03 | 0.03 |
| 1450 | −0.046 | −0.021 | 0.051 | 0.044 | 0.009 | 0.026 | 0.03 | 0.03 | 0.03 |
| 1200 | −0.050 | −0.024 | 0.070 | 0.052 | 0.009 | 0.026 | 0.03 | 0.02 | 0.03 |
| 1050 | −0.054 | −0.023 | 0.077 | 0.046 | 0.007 | 0.026 | 0.02 | 0.03 | 0.03 |
| 900 | −0.063 | −0.027 | 0.088 | 0.045 | 0.005 | 0.026 | 0.03 | 0.03 | 0.03 |
| 780 | −0.071 | −0.027 | 0.107 | 0.038 | 0.015 | 0.027 | 0.02 | 0.03 | 0.03 |
| 680 | −0.079 | −0.031 | 0.117 | 0.049 | 0.011 | 0.027 | 0.03 | 0.03 | 0.03 |
| 600 | −0.089 | −0.031 | 0.124 | 0.047 | 0.010 | 0.028 | 0.03 | 0.03 | 0.03 |
| 520 | −0.097 | −0.031 | 0.133 | 0.042 | 0.004 | 0.028 | 0.03 | 0.03 | 0.03 |
| 450 | −0.105 | −0.030 | 0.149 | 0.032 | 0.009 | 0.029 | 0.02 | 0.03 | 0.03 |
| 390 | −0.122 | −0.030 | 0.170 | 0.025 | −0.001 | 0.031 | 0.03 | 0.03 | 0.03 |
| 340 | −0.140 | −0.029 | 0.179 | 0.018 | −0.002 | 0.032 | 0.03 | 0.03 | 0.03 |
| 300 | −0.158 | −0.029 | 0.199 | 0.010 | −0.001 | 0.033 | 0.03 | 0.03 | 0.03 |
| 260 | −0.182 | −0.027 | 0.217 | 0.002 | −0.004 | 0.036 | 0.03 | 0.03 | 0.03 |
| 225 | −0.209 | −0.028 | 0.225 | −0.003 | −0.013 | 0.038 | 0.03 | 0.03 | 0.03 |
| 195 | −0.241 | −0.024 | 0.245 | −0.012 | −0.013 | 0.042 | 0.03 | 0.03 | 0.03 |
| 170 | −0.273 | −0.023 | 0.253 | −0.021 | −0.012 | 0.046 | 0.03 | 0.03 | 0.03 |
| 145 | −0.315 | −0.021 | 0.271 | −0.028 | −0.014 | 0.052 | 0.04 | 0.03 | 0.03 |
| 138 | −0.328 | −0.020 | 0.282 | −0.029 | −0.016 | 0.054 | 0.04 | 0.03 | 0.04 |
| 133 | −0.338 | −0.019 | 0.282 | −0.033 | −0.016 | 0.056 | 0.05 | 0.04 | 0.04 |
| 128 | −0.349 | −0.019 | 0.285 | −0.033 | −0.015 | 0.058 | 0.05 | 0.04 | 0.04 |
| 125 | −0.355 | −0.018 | 0.288 | −0.033 | −0.016 | 0.060 | 0.05 | 0.04 | 0.04 |
| 122 | −0.362 | −0.018 | 0.292 | −0.036 | −0.016 | 0.061 | 0.06 | 0.04 | 0.04 |
| 117 | −0.372 | −0.018 | 0.298 | −0.039 | −0.018 | 0.064 | 0.07 | 0.04 | 0.04 |
| 112 | −0.383 | −0.016 | 0.299 | −0.043 | −0.017 | 0.069 | 0.08 | 0.04 | 0.04 |
| 105 | −0.399 | −0.015 | 0.308 | −0.044 | −0.018 | 0.074 | 0.09 | 0.04 | 0.04 |
| 101 | −0.409 | −0.013 | 0.313 | −0.050 | −0.020 | 0.078 | 0.10 | 0.04 | 0.05 |
| 96 | −0.421 | −0.012 | 0.321 | −0.053 | −0.020 | 0.086 | 0.13 | 0.05 | 0.05 |
| 90 | −0.436 | −0.010 | 0.331 | −0.059 | −0.021 | 0.096 | 0.16 | 0.05 | 0.06 |
| 85 | −0.447 | −0.007 | 0.344 | −0.067 | −0.023 | 0.103 | 0.20 | 0.06 | 0.06 |
| 75 | −0.471 | −0.001 | 0.370 | −0.081 | −0.028 | 0.131 | 0.29 | 0.07 | 0.07 |
| 62 | −0.490 | 0.010 | 0.423 | −0.098 | −0.032 | 0.167 | 0.39 | 0.09 | 0.10 |
| 50 | −0.498 | 0.025 | 0.490 | −0.111 | −0.043 | 0.188 | 0.48 | 0.09 | 0.11 |
| 40 | −0.500 | 0.039 | 0.556 | −0.119 | −0.057 | 0.205 | 0.54 | 0.11 | 0.13 |

The three sizes side by side, as 6×2×2 / 12×2×2 / 18×4×2 cells, with about 1348 / 538 / 83 kept sweeps at each temperature. A larger box whose energy stays above a smaller one's may have fallen out of equilibrium, and its entropy is then too high
| T (K) | Energy (meV/atom) | Heat capacity (k per shared site) | Strongest wave of Dy/Bi |
| --- | --- | --- | --- |
| 40000 | 0.19 / 0.19 / 0.20 | 0.00 / 0.00 / 0.00 | 0.12 / 0.07 / 0.03 |
| 16000 | 0.16 / 0.16 / 0.16 | 0.00 / 0.00 / 0.00 | 0.12 / 0.07 / 0.03 |
| 9000 | 0.12 / 0.12 / 0.13 | 0.00 / 0.00 / 0.00 | 0.12 / 0.07 / 0.03 |
| 6000 | 0.08 / 0.08 / 0.09 | 0.00 / 0.00 / 0.00 | 0.12 / 0.07 / 0.02 |
| 4000 | 0.02 / 0.02 / 0.02 | 0.00 / 0.00 / 0.00 | 0.12 / 0.07 / 0.03 |
| 3000 | −0.04 / −0.03 / −0.04 | 0.00 / 0.00 / 0.00 | 0.12 / 0.07 / 0.03 |
| 2400 | −0.09 / −0.09 / −0.09 | 0.01 / 0.01 / 0.01 | 0.12 / 0.07 / 0.03 |
| 2000 | −0.14 / −0.14 / −0.14 | 0.01 / 0.01 / 0.01 | 0.12 / 0.07 / 0.03 |
| 1700 | −0.20 / −0.19 / −0.19 | 0.01 / 0.01 / 0.01 | 0.12 / 0.07 / 0.03 |
| 1450 | −0.25 / −0.25 / −0.25 | 0.01 / 0.01 / 0.01 | 0.12 / 0.07 / 0.03 |
| 1200 | −0.32 / −0.32 / −0.32 | 0.02 / 0.02 / 0.02 | 0.12 / 0.07 / 0.03 |
| 1050 | −0.38 / −0.38 / −0.38 | 0.02 / 0.02 / 0.03 | 0.12 / 0.07 / 0.03 |
| 900 | −0.45 / −0.45 / −0.45 | 0.03 / 0.03 / 0.03 | 0.12 / 0.07 / 0.03 |
| 780 | −0.52 / −0.52 / −0.52 | 0.04 / 0.04 / 0.04 | 0.12 / 0.07 / 0.03 |
| 680 | −0.59 / −0.59 / −0.59 | 0.04 / 0.04 / 0.05 | 0.12 / 0.07 / 0.03 |
| 600 | −0.66 / −0.66 / −0.65 | 0.05 / 0.05 / 0.05 | 0.12 / 0.07 / 0.03 |
| 520 | −0.74 / −0.73 / −0.73 | 0.06 / 0.06 / 0.07 | 0.12 / 0.07 / 0.03 |
| 450 | −0.82 / −0.82 / −0.82 | 0.07 / 0.08 / 0.07 | 0.12 / 0.07 / 0.03 |
| 390 | −0.91 / −0.90 / −0.90 | 0.09 / 0.09 / 0.08 | 0.12 / 0.07 / 0.03 |
| 340 | −0.99 / −0.99 / −0.98 | 0.10 / 0.10 / 0.10 | 0.12 / 0.08 / 0.03 |
| 300 | −1.06 / −1.06 / −1.06 | 0.11 / 0.12 / 0.11 | 0.12 / 0.08 / 0.03 |
| 260 | −1.15 / −1.14 / −1.14 | 0.13 / 0.13 / 0.13 | 0.13 / 0.08 / 0.04 |
| 225 | −1.24 / −1.23 / −1.22 | 0.15 / 0.15 / 0.14 | 0.13 / 0.09 / 0.04 |
| 195 | −1.32 / −1.31 / −1.30 | 0.17 / 0.16 / 0.16 | 0.14 / 0.09 / 0.04 |
| 170 | −1.40 / −1.38 / −1.38 | 0.19 / 0.18 / 0.18 | 0.15 / 0.10 / 0.05 |
| 145 | −1.49 / −1.46 / −1.46 | 0.23 / 0.21 / 0.20 | 0.17 / 0.10 / 0.05 |
| 138 | −1.52 / −1.49 / −1.48 | 0.23 / 0.21 / 0.21 | 0.17 / 0.11 / 0.05 |
| 133 | −1.54 / −1.51 / −1.50 | 0.25 / 0.22 / 0.21 | 0.18 / 0.11 / 0.06 |
| 128 | −1.56 / −1.53 / −1.52 | 0.25 / 0.22 / 0.22 | 0.19 / 0.11 / 0.06 |
| 125 | −1.58 / −1.54 / −1.53 | 0.25 / 0.23 / 0.22 | 0.19 / 0.12 / 0.06 |
| 122 | −1.59 / −1.55 / −1.54 | 0.25 / 0.24 / 0.23 | 0.19 / 0.12 / 0.06 |
| 117 | −1.61 / −1.57 / −1.56 | 0.26 / 0.25 / 0.22 | 0.20 / 0.12 / 0.06 |
| 112 | −1.63 / −1.59 / −1.58 | 0.25 / 0.26 / 0.23 | 0.21 / 0.13 / 0.07 |
| 105 | −1.67 / −1.62 / −1.61 | 0.25 / 0.26 / 0.24 | 0.21 / 0.14 / 0.07 |
| 101 | −1.68 / −1.64 / −1.63 | 0.25 / 0.27 / 0.25 | 0.22 / 0.14 / 0.08 |
| 96 | −1.71 / −1.66 / −1.65 | 0.24 / 0.27 / 0.26 | 0.23 / 0.15 / 0.09 |
| 90 | −1.73 / −1.69 / −1.68 | 0.24 / 0.28 / 0.26 | 0.24 / 0.17 / 0.10 |
| 85 | −1.75 / −1.72 / −1.71 | 0.23 / 0.28 / 0.28 | 0.25 / 0.18 / 0.10 |
| 75 | −1.79 / −1.77 / −1.76 | 0.21 / 0.27 / 0.27 | 0.26 / 0.22 / 0.13 |
| 62 | −1.83 / −1.82 / −1.81 | 0.16 / 0.22 / 0.19 | 0.27 / 0.23 / 0.17 |
| 50 | −1.86 / −1.86 / −1.85 | 0.13 / 0.15 / 0.13 | 0.30 / 0.26 / 0.19 |
| 40 | −1.89 / −1.88 / −1.88 | 0.13 / 0.12 / 0.10 | 0.34 / 0.29 / 0.21 |
